# A search for the voltage window for S1: Zn3Ag2As2O9

Its self-consistent runs, the preliminary ones and those for corrections included. Energies and band edges depend on the cutoff and k-points, and different programs and functionals share no zero
| Program | Functional | Cutoff (eV) | Cell | Å³/atom | k-points | Energy (eV) | Pressure (GPa) | Largest force (eV/Å) |
| --- | --- | --- | --- | --- | --- | --- | --- | --- |
| VASP | r2scan+rvv10 (spin) | 500 | Ag6As2O8 | 14.515 | 4 | −199.39619 |  | 0.0797 |
| VASP | r2scan+rvv10 | 600 | Ag6As2O8 | 14.196 | 4 | −199.52522 | 0.134 | 0.0047 |
| VASP | r2scan+rvv10 | 600 | Ag6As2O8 | 14.210 | 6 | −199.52574 | 0.003 | 0.0017 |
| VASP | r2scan+rvv10 (spin) | 500 | Ag6As2O8 | 14.210 | 8 | −199.41858 |  | 0.0093 |
| VASP | r2scan+rvv10 | 500 | Ag6As2O8 | 14.210 | 8 | −199.41859 |  | 0.0124 |
| VASP | r2scan+rvv10 (spin) | 500 | Ag6As2O8 | 14.210 | 12 | −199.41859 |  | 0.0127 |
| VASP | r2scan+rvv10 (spin) | 500 | Ag12As4O16 | 14.210 | 6 | −398.84770 |  | 0.0114 |
| VASP | r2scan+rvv10 | 600 | Ag6As2O8 | 14.210 | 19 | −199.52920 | −0.017 | 0.0197 |
| VASP | r2scan+rvv10 (spin) | 500 | Zn14As4O24 | 10.657 | 6 | −382.31754 |  | 0.1381 |
| VASP | r2scan+rvv10 | 600 | Zn14As4O24 | 10.598 | 4 | −382.26861 | 0.035 | 0.0148 |
| VASP | r2scan+rvv10 | 600 | Zn14As4O24 | 10.598 | 15 | −382.29069 | −0.012 | 0.0135 |
| VASP | r2scan+rvv10 (spin) | 500 | Zn12As8O32 | 12.396 | 6 | −481.56793 |  | 0.1801 |
| VASP | r2scan+rvv10 | 600 | Zn12As8O32 | 12.153 | 4 | −481.65934 | 0.013 | 0.0164 |
| VASP | r2scan+rvv10 | 600 | Zn12As8O32 | 12.153 | 14 | −481.66841 | 0.003 | 0.0172 |
| VASP | r2scan+rvv10 (spin) | 500 | Li6Zn6As6O24 | 12.818 | 6 | −374.36233 |  | 0.2148 |
| VASP | r2scan+rvv10 | 600 | Li6Zn6As6O24 | 12.592 | 4 | −374.44377 | 0.015 | 0.0148 |
| VASP | r2scan+rvv10 | 600 | Li6Zn6As6O24 | 12.592 | 12 | −374.44669 | 0.024 | 0.0148 |
| VASP | r2scan+rvv10 (spin) | 500 | As2Ag6O8 | 14.732 | 9 | −199.50221 |  | 0.1117 |
| VASP | r2scan+rvv10 | 600 | As2Ag6O8 | 14.356 | 9 | −199.64549 | −0.007 | 0.0166 |
| VASP | r2scan+rvv10 | 600 | As2Ag6O8 | 14.356 | 40 | −199.64598 | −0.014 | 0.0213 |
| VASP | r2scan+rvv10 | 600 | As2Ag6O8 | 14.356 | 34 | −199.64619 | −0.012 | 0.0212 |
| VASP | r2scan+rvv10 (spin) | 500 | Zn16As8O36 | 12.069 | 5 | −552.01612 |  | 0.4386 |
| VASP | r2scan+rvv10 | 600 | Zn16As8O36 | 11.806 | 4 | −552.16729 | −0.113 | 0.0304 |
| VASP | r2scan+rvv10 | 600 | Zn16As8O36 | 11.806 | 14 | −552.17937 | −0.109 | 0.0305 |
